# A search under pressure: CaCu5P4O16

DFT here is VASP in r²SCAN+rVV10.

S564 at 20 GPa, as DFT relaxed it:
P-1; a 4.626, b 7.097, c 7.151, α 90.1, β 91.0, γ 91.7
Ca 1a 0.000 0.000 0.000
Cu 2i 0.448 0.078 0.338
Cu 2i 0.020 0.569 0.832
Cu 1h 0.500 0.500 0.500
P 2i 0.465 0.274 0.936
P 2i 0.957 0.238 0.544
O 2i 0.400 0.084 0.843
O 2i 0.154 0.580 0.368
O 2i 0.708 0.737 0.881
O 2i 0.365 0.436 0.817
O 2i 0.796 0.224 0.357
O 2i 0.104 0.928 0.330
O 2i 0.790 0.286 0.975
O 2i 0.715 0.745 0.491
Ca has 8 O at 2.25–2.45 Å; Cu has 4 or 5 O at 1.88–2.17 Å; P has 4 O at 1.51–1.55 Å.

VASP's OSZICAR for S564 at 20 GPa, and the stress from its OUTCAR, to which the script adds a correction for the finite basis (the Pulay stress):
       N       E                     dE             d eps       ncg     rms          rms(c)
DAV:   1     0.283480410585E+04    0.28348E+04   -0.99423E+04 15280   0.190E+03
DAV:   2     0.954071387461E+02   -0.27394E+04   -0.25467E+04 18120   0.889E+02
DAV:   3    -0.304208985257E+03   -0.39962E+03   -0.38493E+03 25172   0.308E+02
DAV:   4    -0.327465290495E+03   -0.23256E+02   -0.22685E+02 24792   0.895E+01
DAV:   5    -0.328776098083E+03   -0.13108E+01   -0.12902E+01 25920   0.188E+01
DAV:   6    -0.328857689254E+03   -0.81591E-01   -0.80838E-01 24736   0.506E+00    0.431E+01
DAV:   7    -0.246699770528E+03    0.82158E+02   -0.78319E+01 23104   0.595E+01    0.463E+01
DAV:   8    -0.243107726620E+03    0.35920E+01   -0.14840E+01 26776   0.222E+01    0.372E+01
DAV:   9    -0.240592572367E+03    0.25152E+01   -0.88559E+00 23880   0.186E+01    0.187E+01
DAV:  10    -0.240694586741E+03   -0.10201E+00   -0.33738E+00 27920   0.123E+01    0.724E+00
DAV:  11    -0.240689486675E+03    0.51001E-02   -0.71071E-01 19104   0.878E+00    0.274E+00
DAV:  12    -0.240668168924E+03    0.21318E-01   -0.32924E-01 24664   0.358E+00    0.147E+00
DAV:  13    -0.240672257256E+03   -0.40883E-02   -0.19558E-02 22096   0.110E+00    0.713E-01
DAV:  14    -0.240674520224E+03   -0.22630E-02   -0.64556E-03 22672   0.528E-01    0.491E-01
DAV:  15    -0.240674849133E+03   -0.32891E-03   -0.13287E-03 22848   0.356E-01    0.293E-01
DAV:  16    -0.240675163436E+03   -0.31430E-03   -0.89748E-04 24808   0.211E-01    0.838E-02
DAV:  17    -0.240675154347E+03    0.90890E-05   -0.16660E-04 20792   0.109E-01    0.386E-02
DAV:  18    -0.240675153642E+03    0.70513E-06   -0.49692E-05 18472   0.463E-02
   1 F= -.24067515E+03 E0= -.24067515E+03  d E =-.271784E-34  mag=     5.0000
  in kB     192.66968   192.41514   192.09799    -0.10951     0.17278    -0.01809
  external pressure =      192.39 kB  Pullay stress =        0.00 kB

S20 at 20 GPa, as DFT relaxed it:
P1; a 4.586, b 4.957, c 11.621, α 99.5, β 90.7, γ 110.4
Ca 0.873 0.619 0.189
Cu 0.209 0.212 0.343
Cu 0.964 0.644 0.510
Cu 0.699 0.054 0.669
Cu 0.530 0.845 0.995
Cu 0.226 0.124 0.832
P 0.185 0.221 0.099
P 0.347 0.428 0.617
P 0.571 0.823 0.390
P 0.896 0.551 0.878
O 0.169 0.374 0.497
O 0.342 0.547 0.139
O 0.761 0.028 0.313
O 0.237 0.820 0.391
O 0.593 0.520 0.345
O 0.790 0.620 0.999
O 0.161 0.172 0.676
O 0.664 0.402 0.597
O 0.725 0.892 0.514
O 0.260 0.057 0.189
O 0.224 0.539 0.892
O 0.837 0.165 0.089
O 0.342 0.716 0.680
O 0.684 0.237 0.822
O 0.869 0.769 0.807
O 0.297 0.094 0.987
Ca has 7 O at 2.23–2.50 Å; Cu has 4 or 5 O at 1.87–2.15 Å; P has 4 O at 1.50–1.55 Å.

VASP's OSZICAR for S20 at 20 GPa, and the stress from its OUTCAR, to which the script adds a correction for the finite basis (the Pulay stress):
       N       E                     dE             d eps       ncg     rms          rms(c)
DAV:   1     0.283798982320E+04    0.28380E+04   -0.99245E+04 15656   0.189E+03
DAV:   2     0.104445316593E+03   -0.27335E+04   -0.25441E+04 18968   0.882E+02
DAV:   3    -0.302416322196E+03   -0.40686E+03   -0.39252E+03 25694   0.308E+02
DAV:   4    -0.327598150713E+03   -0.25182E+02   -0.24580E+02 25720   0.949E+01
DAV:   5    -0.328995261042E+03   -0.13971E+01   -0.13757E+01 26784   0.196E+01
DAV:   6    -0.329083758964E+03   -0.88498E-01   -0.87743E-01 25536   0.532E+00    0.449E+01
DAV:   7    -0.248612108174E+03    0.80472E+02   -0.79168E+01 24240   0.664E+01    0.569E+01
DAV:   8    -0.244086014827E+03    0.45261E+01   -0.29747E+01 22576   0.381E+01    0.415E+01
DAV:   9    -0.242342327322E+03    0.17437E+01   -0.83832E+00 22816   0.304E+01    0.392E+01
DAV:  10    -0.240565256263E+03    0.17771E+01   -0.10896E+01 23904   0.290E+01    0.281E+01
DAV:  11    -0.240133835461E+03    0.43142E+00   -0.79189E+00 24656   0.170E+01    0.162E+01
DAV:  12    -0.240436288055E+03   -0.30245E+00   -0.28911E+00 21056   0.141E+01    0.104E+01
DAV:  13    -0.240642316976E+03   -0.20603E+00   -0.76716E-01 26888   0.755E+00    0.610E+00
DAV:  14    -0.240619788920E+03    0.22528E-01   -0.19513E-01 22952   0.627E+00    0.368E+00
DAV:  15    -0.240627936685E+03   -0.81478E-02   -0.14859E-01 24080   0.497E+00    0.276E+00
DAV:  16    -0.240637310285E+03   -0.93736E-02   -0.10196E-01 25392   0.270E+00    0.171E+00
DAV:  17    -0.240627840616E+03    0.94697E-02   -0.37857E-02 19928   0.272E+00    0.103E+00
DAV:  18    -0.240626686991E+03    0.11536E-02   -0.10996E-02 26184   0.105E+00    0.782E-01
DAV:  19    -0.240624622300E+03    0.20647E-02   -0.31366E-03 23016   0.827E-01    0.467E-01
DAV:  20    -0.240623437601E+03    0.11847E-02   -0.26286E-03 25888   0.740E-01    0.299E-01
DAV:  21    -0.240622846384E+03    0.59122E-03   -0.19152E-03 28552   0.585E-01    0.190E-01
DAV:  22    -0.240622665012E+03    0.18137E-03   -0.78311E-04 26728   0.321E-01    0.117E-01
DAV:  23    -0.240622572638E+03    0.92374E-04   -0.24076E-04 20880   0.229E-01    0.577E-02
DAV:  24    -0.240622561839E+03    0.10799E-04   -0.23000E-04 20760   0.129E-01    0.411E-02
DAV:  25    -0.240622568379E+03   -0.65397E-05   -0.89846E-05 17984   0.822E-02    0.548E-02
DAV:  26    -0.240622570581E+03   -0.22025E-05   -0.10148E-05 11680   0.256E-02
   1 F= -.24062257E+03 E0= -.24062257E+03  d E =-.192567E-24  mag=     2.9983
  in kB     193.97939   193.80092   192.80651     0.02265    -0.04649    -0.02614
  external pressure =      193.53 kB  Pullay stress =        0.00 kB

P4 at 20 GPa, as DFT relaxed it:
P-1; a 5.525, b 5.914, c 7.700, α 88.7, β 73.3, γ 80.9
Ca 1e 0.500 0.500 0.000
Cu 2i 0.096 0.918 0.122
Cu 2i 0.392 0.601 0.388
Cu 1b 0.000 0.000 0.500
P 2i 0.042 0.574 0.765
P 2i 0.459 0.921 0.723
O 2i 0.864 0.395 0.791
O 2i 0.668 0.080 0.681
O 2i 0.078 0.675 0.576
O 2i 0.402 0.856 0.921
O 2i 0.293 0.457 0.792
O 2i 0.215 0.045 0.690
O 2i 0.091 0.240 0.090
O 2i 0.418 0.279 0.409
Ca has 6 O at 2.19–2.26 Å; Cu has 4 to 6 O at 1.87–2.23 Å (uncounted ones from 2.27); P has 4 O at 1.52–1.56 Å.

VASP's OSZICAR for P4 at 20 GPa, and the stress from its OUTCAR, to which the script adds a correction for the finite basis (the Pulay stress):
       N       E                     dE             d eps       ncg     rms          rms(c)
DAV:   1     0.285011520760E+04    0.28501E+04   -0.99392E+04 15176   0.190E+03
DAV:   2     0.102911325135E+03   -0.27472E+04   -0.25578E+04 18376   0.887E+02
DAV:   3    -0.301514501430E+03   -0.40443E+03   -0.38930E+03 24780   0.308E+02
DAV:   4    -0.326405266042E+03   -0.24891E+02   -0.24322E+02 24888   0.943E+01
DAV:   5    -0.327741490702E+03   -0.13362E+01   -0.13187E+01 25744   0.194E+01
DAV:   6    -0.327828836396E+03   -0.87346E-01   -0.86757E-01 24832   0.523E+00    0.443E+01
DAV:   7    -0.246653388971E+03    0.81175E+02   -0.80982E+01 23768   0.630E+01    0.514E+01
DAV:   8    -0.242498308601E+03    0.41551E+01   -0.14444E+01 22808   0.402E+01    0.391E+01
DAV:   9    -0.240608388596E+03    0.18899E+01   -0.91064E+00 24424   0.209E+01    0.308E+01
DAV:  10    -0.239750722696E+03    0.85767E+00   -0.58294E+00 24432   0.192E+01    0.179E+01
DAV:  11    -0.239917586084E+03   -0.16686E+00   -0.21164E+00 22264   0.101E+01    0.791E+00
DAV:  12    -0.239896621431E+03    0.20965E-01   -0.25772E-01 19504   0.923E+00    0.393E+00
DAV:  13    -0.239886583775E+03    0.10038E-01   -0.29158E-01 25976   0.734E+00    0.202E+00
DAV:  14    -0.239902659469E+03   -0.16076E-01   -0.13365E-01 21776   0.235E+00    0.145E+00
DAV:  15    -0.239902867335E+03   -0.20787E-03   -0.16712E-02 19664   0.134E+00    0.775E-01
DAV:  16    -0.239902210903E+03    0.65643E-03   -0.68153E-03 19328   0.119E+00    0.296E-01
DAV:  17    -0.239902518001E+03   -0.30710E-03   -0.30565E-03 26128   0.500E-01    0.180E-01
DAV:  18    -0.239902708674E+03   -0.19067E-03   -0.79067E-04 23624   0.236E-01    0.139E-01
DAV:  19    -0.239902783843E+03   -0.75168E-04   -0.22382E-04 21104   0.176E-01    0.686E-02
DAV:  20    -0.239902771618E+03    0.12224E-04   -0.72254E-05 17352   0.937E-02    0.401E-02
DAV:  21    -0.239902753952E+03    0.17667E-04   -0.16053E-05 14352   0.694E-02    0.213E-02
DAV:  22    -0.239902762212E+03   -0.82599E-05   -0.23943E-05 14104   0.419E-02    0.193E-02
DAV:  23    -0.239902765839E+03   -0.36274E-05   -0.19744E-06 10152   0.210E-02
   1 F= -.23990277E+03 E0= -.23990277E+03  d E =-.491029E-33  mag=     5.0000
  in kB     193.63713   193.48361   192.15072     0.86761     0.25322     1.47824
  external pressure =      193.09 kB  Pullay stress =        0.00 kB

Cu3P2O8 at 20 GPa, as DFT relaxed it:
P-1; a 4.727, b 5.147, c 5.522, α 64.4, β 76.7, γ 73.3
Cu 2i 0.514 0.722 0.278
Cu 1a 0.000 0.000 0.000
P 2i 0.863 0.685 0.692
O 2i 0.198 0.633 0.666
O 2i 0.751 0.847 0.419
O 2i 0.753 0.395 0.853
O 2i 0.741 0.886 0.854
Cu has 5 or 6 O at 1.87–2.25 Å (uncounted ones from 2.26); P has 4 O at 1.51–1.56 Å.

VASP's OSZICAR for Cu3P2O8 at 20 GPa, and the stress from its OUTCAR, to which the script adds a correction for the finite basis (the Pulay stress):
       N       E                     dE             d eps       ncg     rms          rms(c)
DAV:   1     0.130043578785E+04    0.13004E+04   -0.52640E+04 17056   0.184E+03
DAV:   2     0.102394905301E+02   -0.12902E+04   -0.11797E+04 19024   0.830E+02
DAV:   3    -0.152383731431E+03   -0.16262E+03   -0.15814E+03 25888   0.286E+02
DAV:   4    -0.158081628508E+03   -0.56979E+01   -0.56058E+01 24736   0.580E+01
DAV:   5    -0.158282949264E+03   -0.20132E+00   -0.20038E+00 26000   0.113E+01
DAV:   6    -0.158291219979E+03   -0.82707E-02   -0.82539E-02 25824   0.219E+00    0.301E+01
DAV:   7    -0.119009175216E+03    0.39282E+02   -0.39097E+01 26848   0.594E+01    0.334E+01
DAV:   8    -0.117068298098E+03    0.19409E+01   -0.66577E+00 28736   0.220E+01    0.256E+01
DAV:   9    -0.116224192230E+03    0.84411E+00   -0.31667E+00 26936   0.158E+01    0.126E+01
DAV:  10    -0.116392457602E+03   -0.16827E+00   -0.15186E+00 25544   0.938E+00    0.359E+00
DAV:  11    -0.116306875284E+03    0.85582E-01   -0.21096E-01 22408   0.581E+00    0.211E+00
DAV:  12    -0.116292500676E+03    0.14375E-01   -0.13933E-01 25720   0.310E+00    0.945E-01
DAV:  13    -0.116294738315E+03   -0.22376E-02   -0.44919E-03 24632   0.689E-01    0.307E-01
DAV:  14    -0.116295009636E+03   -0.27132E-03   -0.83899E-04 25400   0.234E-01    0.160E-01
DAV:  15    -0.116295148780E+03   -0.13914E-03   -0.19304E-04 27296   0.208E-01    0.685E-02
DAV:  16    -0.116295182290E+03   -0.33510E-04   -0.56253E-05 22008   0.664E-02    0.264E-02
DAV:  17    -0.116295193978E+03   -0.11688E-04   -0.17316E-05 17792   0.616E-02    0.145E-02
DAV:  18    -0.116295191289E+03    0.26895E-05   -0.93083E-06 12528   0.399E-02
   1 F= -.11629519E+03 E0= -.11629519E+03  d E =-.322743E-24  mag=     3.0000
  in kB     192.25299   192.04116   191.95587     0.08167     0.15270     0.13350
  external pressure =      192.08 kB  Pullay stress =        0.00 kB

Ca3P2O8 at 20 GPa, as DFT relaxed it:
R-3m; a 4.971, b 4.971, c 18.058, α 90.0, β 90.0, γ 120.0
Ca 3a 0.000 0.000 0.000
Ca 6c 0.667 0.333 0.131
P 6c 0.333 0.667 0.261
O 18h 0.664 0.832 0.101
O 6c 0.667 0.333 0.011
Ca has 6 or 10 O at 2.16–2.54 Å; P has 4 O at 1.51–1.52 Å.

VASP's OSZICAR for Ca3P2O8 at 20 GPa, and the stress from its OUTCAR, to which the script adds a correction for the finite basis (the Pulay stress):
       N       E                     dE             d eps       ncg     rms          rms(c)
DAV:   1    -0.139424025752E+03   -0.13942E+03   -0.25987E+00  7416   0.167E+01    0.169E+00
DAV:   2    -0.139429650080E+03   -0.56243E-02   -0.21729E-01  8704   0.405E+00    0.161E+00
DAV:   3    -0.139429000397E+03    0.64968E-03   -0.21537E-02  9360   0.119E+00    0.147E+00
DAV:   4    -0.139428134366E+03    0.86603E-03   -0.25680E-03  8312   0.512E-01    0.265E-01
DAV:   5    -0.139427774573E+03    0.35979E-03   -0.16524E-03  9160   0.311E-01    0.143E-01
DAV:   6    -0.139427826735E+03   -0.52161E-04   -0.31845E-04  7640   0.136E-01    0.689E-02
DAV:   7    -0.139427837491E+03   -0.10756E-04   -0.11778E-05  6336   0.430E-02    0.427E-02
DAV:   8    -0.139427864434E+03   -0.26943E-04   -0.44556E-06  4880   0.235E-02    0.290E-02
DAV:   9    -0.139427860255E+03    0.41783E-05   -0.13692E-06  4264   0.173E-02    0.159E-02
DAV:  10    -0.139427857413E+03    0.28427E-05   -0.67587E-07  3992   0.898E-03
   1 F= -.13942786E+03 E0= -.13942786E+03  d E =-.292425E-21
  in kB     197.52295   197.52295   197.63600    -0.00000     0.00000    -0.00000
  external pressure =      197.56 kB  Pullay stress =        0.00 kB
